# Excerpts of the magnetic runs: Ga2Ir3Pb3O12 (part 1 of 3)

The nominal charges in Ga2Ir3Pb3O12 are Ga +3, Ir +4, Pb +2 and O -2.

Starting structure, polymorph F2 (state F2-1), as r²SCAN+rVV10 relaxed it
atoms  volume (Å³ an atom)
40     12.399

Our DFT code, linear response in r²SCAN+U, polymorph F2, in a first state, with U in = Ir 4.0 eV, cell repeated 1×1×1
Crystal: 40 atoms, lattice volume = 495.956 Å³
Ir (atom 28 and its equivalents): n₀ = 7.0515, χ₀ = -0.4507 eV⁻¹, χ = -0.1623 eV⁻¹, U = 3.929 eV
Ir (atom 29 and its equivalents): n₀ = 7.1426, χ₀ = -0.4344 eV⁻¹, χ = -0.1479 eV⁻¹, U = 4.406 eV
Ir (atom 30 and its equivalents): n₀ = 7.1398, χ₀ = -0.4259 eV⁻¹, χ = -0.1424 eV⁻¹, U = 4.648 eV
Ir (atom 31 and its equivalents): n₀ = 7.3232, χ₀ = -0.3947 eV⁻¹, χ = -0.1429 eV⁻¹, U = 4.438 eV
Ir (atom 32 and its equivalents): n₀ = 7.0287, χ₀ = -0.4522 eV⁻¹, χ = -0.1535 eV⁻¹, U = 4.277 eV
Ir (atom 33 and its equivalents): n₀ = 7.1156, χ₀ = -0.4602 eV⁻¹, χ = -0.1503 eV⁻¹, U = 4.441 eV



Occupation-matrix control in r²SCAN+U, polymorph F2, Ir with 5 electrons on two of the cell's six Ir ions, over which the whole cell's energy is shared, while the others start as they last ended: 5 of 5 starts converged, and the lowest 5 end within 1 meV an ion of each other
above lowest (eV an ion)  gap (eV)  moments (μB)
0.0000                    0.00      O |m| 0.00 to 0.12 Ir |m| 0.04 to 0.11

Occupation-matrix control in r²SCAN+U, polymorph F2, Ir with 6 electrons on four of the cell's six Ir ions, over which the whole cell's energy is shared, while the others start as they last ended: 9 of 9 starts converged (the shell has 5 high-spin fillings), and the lowest 9 are listed
start                         above lowest (eV an ion)  gap (eV)  moments (μB)
↑ z2 xz yz x2-y2 xy, ↓ xy     0.0000                    0.00      O |m| 0.00 to 0.13 Ir |m| 0.04 to 0.13
↑ z2 xz yz x2-y2 xy, ↓ z2     0.0000                    0.00      O |m| 0.00 to 0.13 Ir |m| 0.04 to 0.13
↑ z2 xz yz x2-y2 xy, ↓ x2-y2  0.0000                    0.00      O |m| 0.00 to 0.13 Ir |m| 0.04 to 0.13
↑ z2 xz yz xy, ↓ xz yz        0.0000                    0.00      O |m| 0.00 to 0.13 Ir |m| 0.04 to 0.13
↑ z2 xz yz x2-y2 xy, ↓ xz     0.0001                    0.00      O |m| 0.00 to 0.16 Ir |m| 0.01 to 0.28
↑ z2 xz yz x2-y2 xy, ↓ yz     0.0001                    0.00      O |m| 0.00 to 0.16 Ir |m| 0.01 to 0.28
↑ z2 xz yz, ↓ z2 xz yz        0.0001                    0.00      O |m| 0.00 to 0.16 Ir |m| 0.00 to 0.28
↑ xz yz xy, ↓ xz yz xy        0.0002                    0.00      O |m| 0.00 to 0.14 Ir |m| 0.01 to 0.24
↑ z2 xz yz xy, ↓ xz xy        0.0114                    0.00      Ir |m| 0.01 to 0.35

The routes to the ground state at that U, polymorph F2. Each is named for its start, which the run is free to leave. The fillings tried have the nominal charge's count of electrons, or one within an electron of it. Where none of them beat the state that the search began with, an element's lowest filling is that state's
route                          E (eV)         gap (eV)  moments (μB)
lowest of all                  -171992.33315  0.0       O |m| 0.00 to 0.12 Ir +0.05,-0.09,-0.04,-0.04,+0.11,-0.09
each element's lowest filling  -171992.33312  0.0       O |m| 0.00 to 0.13 Ir -0.06,+0.10,+0.05,+0.04,-0.12,+0.10
Our code's search              -171992.33217  0.0       O |m| 0.00 to 0.12 Ir +0.04,-0.09,-0.01,-0.02,+0.13,-0.10
U-ramping                      not converged            none

Starting structure, polymorph F3 (state F3-1), as r²SCAN+rVV10 relaxed it
atoms  volume (Å³ an atom)
20     12.670

Our DFT code, linear response in r²SCAN+U, polymorph F3, in a first state, with U in = Ir 4.0 eV, cell repeated 2×2×1
Crystal: 80 atoms, lattice volume = 1013.610 Å³
Ir (atom 14 and its equivalents): n₀ = 6.9073, χ₀ = -0.4592 eV⁻¹, χ = -0.1667 eV⁻¹, U = 3.816 eV
Ir (atom 15 and its equivalents): n₀ = 7.0866, χ₀ = -0.4239 eV⁻¹, χ = -0.1588 eV⁻¹, U = 3.897 eV
Ir (atom 16 and its equivalents): n₀ = 7.2254, χ₀ = -0.3071 eV⁻¹, χ = -0.1344 eV⁻¹, U = 4.121 eV

Our DFT code, linear response in r²SCAN+U, polymorph F3, in the lowest state of the search below, with U in = Ir 3.94 eV, cell repeated 2×2×1
Crystal: 80 atoms, lattice volume = 1013.610 Å³
Ir (atom 14 and its equivalents): n₀ = 6.9769, χ₀ = -0.5160 eV⁻¹, χ = -0.1686 eV⁻¹, U = 3.981 eV
Ir (atom 15 and its equivalents): n₀ = 7.0939, χ₀ = -0.4539 eV⁻¹, χ = -0.1566 eV⁻¹, U = 4.149 eV
Ir (atom 16 and its equivalents): n₀ = 7.2192, χ₀ = -0.3268 eV⁻¹, χ = -0.1371 eV⁻¹, U = 4.183 eV

U by element, polymorph F3. The U used comes from the state before the last search, as the mean over that element's sites, and the last column is how far it moves when recalculated in that search's lowest state
element  U used (eV)  from             change (eV)
Ir       3.94         linear response  0.16

Occupation-matrix control in r²SCAN+U, polymorph F3, Ir with 4 electrons on one of the cell's three Ir ions, over which the whole cell's energy is shared, while the others start as they last ended: 9 of 9 starts converged (the shell has 5 high-spin fillings), and the lowest 9 are listed
start                     above lowest (eV an ion)  gap (eV)  moments (μB)
↑ xz yz x2-y2 xy, ↓ none  0.0000                    0.00      O |m| 0.00 to 0.31 Ir |m| 0.13 to 0.51
↑ z2 xz yz xy, ↓ none     0.0000                    0.00      O |m| 0.00 to 0.31 Ir |m| 0.13 to 0.51
↑ xz yz xy, ↓ xz          0.0000                    0.00      O |m| 0.00 to 0.31 Ir |m| 0.13 to 0.51
↑ xz yz xy, ↓ yz          0.0000                    0.00      O |m| 0.00 to 0.31 Ir |m| 0.13 to 0.51
↑ xz yz, ↓ xz yz          0.0000                    0.00      O |m| 0.00 to 0.31 Ir |m| 0.13 to 0.51
↑ yz xy, ↓ yz xy          0.0000                    0.00      O |m| 0.00 to 0.31 Ir |m| 0.13 to 0.51
↑ z2 xz yz x2-y2, ↓ none  0.0153                    0.18      O |m| 0.00 to 0.29 Ir |m| 0.13 to 0.65
↑ z2 xz x2-y2 xy, ↓ none  0.0153                    0.18      O |m| 0.00 to 0.29 Ir |m| 0.13 to 0.65
↑ z2 yz x2-y2 xy, ↓ none  0.0153                    0.18      O |m| 0.00 to 0.29 Ir |m| 0.13 to 0.65

Occupation-matrix control in r²SCAN+U, polymorph F3, Ir with 5 electrons on one of the cell's three Ir ions, over which the whole cell's energy is shared, while the others start as they last ended: 5 of 5 starts converged, and the lowest 5 end within 1 meV an ion of each other
above lowest (eV an ion)  gap (eV)  moments (μB)
0.0000                    0.00      O |m| 0.00 to 0.31 Ir |m| 0.13 to 0.51

Occupation-matrix control in r²SCAN+U, polymorph F3, Ir with 6 electrons on one of the cell's three Ir ions, over which the whole cell's energy is shared, while the others start as they last ended: 9 of 9 starts converged, and the lowest 9 end within 1 meV an ion of each other
above lowest (eV an ion)  gap (eV)  moments (μB)
0.0000                    0.00      O |m| 0.00 to 0.31 Ir |m| 0.13 to 0.51

Our DFT code, U-ramping in r²SCAN+U, polymorph F3 (some columns)
ramp step   1: up U = 0.0000 eV  F+E_penalty+E_count = -86005.31960775 eV  (n_scf = 29, accepted)
ramp step   2: up U = 0.2500 eV  F+E_penalty+E_count = -86004.76627011 eV  (n_scf = 20, accepted)
ramp step   3: up U = 0.5000 eV  F+E_penalty+E_count = -86004.21908742 eV  (n_scf = 21, accepted)
ramp step   4: up U = 1.0000 eV  F+E_penalty+E_count = -86003.13493436 eV  (n_scf = 13, accepted)
ramp step   5: up U = 1.5000 eV  F+E_penalty+E_count = -86002.06306523 eV  (n_scf = 17, accepted)
ramp step   6: up U = 2.2500 eV  F+E_penalty+E_count = -86000.48409873 eV  (n_scf = 16, accepted)
ramp step   7: up U = 3.0000 eV  F+E_penalty+E_count = -85998.92947898 eV  (n_scf = 14, accepted)
ramp step   8: up U = 3.7500 eV  F+E_penalty+E_count = -85997.40014205 eV  (n_scf = 17, accepted)
ramp step   9: up U = 3.9400 eV  F+E_penalty+E_count = -85997.01673908 eV  (n_scf = 14, accepted)

The routes to the ground state at that U, polymorph F3. Each is named for its start, which the run is free to leave. The fillings tried have the nominal charge's count of electrons, or one within an electron of it. Where none of them beat the state that the search began with, an element's lowest filling is that state's
route                          E (eV)        gap (eV)  moments (μB)
lowest of all                  -85997.05201  0.0       O |m| 0.00 to 0.31 Ir -0.54,+0.27,+0.12
each element's lowest filling  -85997.01435  0.0       O |m| 0.00 to 0.31 Ir +0.51,+0.29,+0.13
Our code's search              -85997.05201  0.0       O |m| 0.00 to 0.31 Ir -0.54,+0.27,+0.12
U-ramping                      -85997.01435  0.0       O |m| 0.00 to 0.31 Ir +0.51,+0.29,+0.13

Unlike fillings after relaxation of the cell and atoms in r²SCAN+U+D4, polymorph F3. The spin orders are calculated on filling 2
state      atoms  volume (Å³ an atom)  space group  E (eV)        gap (eV)  moments (μB)
filling 1  20     12.767               Cm           -85999.47417  0.0       O |m| 0.00 to 0.22 Ir +0.47,+0.28,+0.07
filling 2  20     12.744               Cm           -85999.47973  0.319     O |m| 0.00 to 0.24 Ir +0.75,+0.36,+0.07

The same in HSE06+D4, polymorph F3
state      E (eV)        gap (eV)  moments (μB)
filling 2  -85910.75946  0.588     O |m| 0.00 to 0.25 Ir +0.77,+0.38,+0.15
filling 1  -85910.73419  0.0       O |m| 0.00 to 0.29 Ir +0.66,+0.26,+0.16

The primitive cell to which the supercells and wavevectors below refer, and its spins, polymorph F3
a =   0.0002  -3.1723  -0.0002  (Å; length 3.172)
b =  -6.1869   1.5866   0.0082  (Å; length 6.387)
c =   3.0072  -0.0009 -12.9909  (Å; length 13.334)
element  fractional position   moment (μB)
Ir       0.3721 0.7455 0.6821  +0.75
Ir       0.0513 0.1040 0.3039  +0.36

Collinear spin orders in r²SCAN+U, polymorph F3: the lowest 14 of 24, each against parallel spins in its own supercell (rows of the matrix on the primitive cell)
supercell    spins     above parallel (meV a primitive cell)  gap (eV)
101/010/002  uddu      -72.075                                0.47
101/010/002  uudd      -70.507                                0.44
120/030/001  ududdu    -53.116                                0.35
101/011/003  ududdu    -52.922                                0.35
110/030/001  uuuddd    -51.141                                0.29
110/030/001  uuduud    -50.339                                0.28
101/011/003  uuuudd    -46.257                                0.29
120/030/001  uuuudd    -46.061                                0.27
101/013/004  ududdudu  -45.716                                0.34
101/010/004  ududdudu  -45.394                                0.35
101/013/004  uududdud  -44.001                                0.35
101/011/004  ududdudu  -42.137                                0.35
101/013/004  uuuudddd  -33.877                                0.36
101/010/004  uuuudddd  -33.875                                0.37

The order that is called the lowest from here on, polymorph F3
uddu in 101/010/002

Heisenberg fit, E = −Σ J s·s′ over pairs of unit spins within 8.75 Å, polymorph F3: 24 orders, rms energy 40.068 meV, rms miss of an order that is left out 1.532 meV
pair   distance (Å)  pairs a cell  J (meV)         error (meV)
Ir–Ir  3.17–3.17     2             -15.233         0.279
Ir–Ir  5.67–5.67     1             -5.416          0.364
Ir–Ir  6.16–6.16     2             0.198           0.229
Ir–Ir  6.34–6.34     2             0.425           0.215
Ir–Ir  6.39–6.39     4             -0.025          0.122
Ir–Ir  6.49–6.49     2             -2.343          0.245
Ir–Ir  7.62–7.62     2             0.303           0.186
Ir–Ir  7.80–7.81     4             -0.348          0.108
Ir–Ir  8.24–8.24     2             not determined
Ir–Ir  8.51–8.51     2             not determined

Our DFT code, HSE06, polymorph F3, the lowest order, run in supercell 101/010/002
Crystal: 40 atoms, lattice volume = 509.766 Å³
Magnetization: 0.0000 μB (191.0000 up, 191.0000 down)
Absolute magnetization: 5.0868 μB (∫|ρ↑−ρ↓|, with the PAW one-centre terms)
E sigma→0 (E₀):  -171810.007361 eV

Our DFT code, HSE06, polymorph F3, a rival (uudd in 101/010/002), run in supercell 101/010/002
Crystal: 40 atoms, lattice volume = 509.766 Å³
Magnetization: 0.0000 μB (191.0000 up, 191.0000 down)
Absolute magnetization: 5.0673 μB (∫|ρ↑−ρ↓|, with the PAW one-centre terms)
E sigma→0 (E₀):  -171809.998185 eV

That rival above the lowest order, polymorph F3. It is the closest among the orders that fit one supercell with the lowest, kept their moments before the hybrid and differ from it in the fitted pairs' alignments. The hybrid's difference is rounded to a hundredth of a meV
functional  meV a primitive cell
r²SCAN+U    1.568
HSE06       4.590

Classical Monte Carlo on the fitted couplings, without anisotropy, polymorph F3. Those that aren't determined keep the damped fit's own values. The order parameter m is the root of the spins' share in their strongest wavevector, and the other columns are the largest cell's. χ is from the net moment's mean square with nothing subtracted, so in a cell with a net moment it grows with the cell
T (K)  m, 288 spins  m, 1152 spins  m, 3744 spins  C (k_B a spin)  χ (μB/T a spin)  net moment / saturation  wavevector
3.41   0.553         0.366          0.256          0.98            0.000212         0.002                    0.5 0.25 0.333
4.53   0.524         0.359          0.258          0.80            0.000184         0.002                    0.5 0 0.333
5.6    0.492         0.354          0.295          1.14            0.000199         0.002                    0.5 0.417 0.667
7.43   0.535         0.354          0.244          1.01            0.0002           0.002                    0.5 0.083 0.833
9.86   0.486         0.327          0.229          0.84            0.000209         0.003                    0.5 0.417 0.833
12.2   0.502         0.334          0.226          0.92            0.000204         0.003                    0.5 0.333 0.5
16.2   0.477         0.309          0.240          1.03            0.000201         0.003                    0.5 0 0.167
20     0.471         0.294          0.209          1.16            0.000223         0.004                    0.5 0.333 0.5

Peaks in that Monte Carlo, polymorph F3
spins  peak of m's variance (K)  maximum of smoothed C (K)  its height (k_B a spin)
288    5.17                      57.8                       1.09
1152   4.2                       37.8                       1.23
3744   8.42                      35.2                       1.18
peak of m's variance for 8 sets of couplings drawn from the fit's errors, each cooled through half as many temperatures, 288 spins (K): 20.14, 8.27, 7.7, 8.28, 6.02, 7.89, 20.66, 15.15
their standard deviation (K): 5.97
m at the lowest temperature (2 K), from the smallest cell to the largest: 0.510, 0.326, 0.258
the largest cell's strongest wavevector at the 15 temperatures below the peak: 0.5 0.167 0.167 at 2; 0.5 0.417 0.167 at 2; 0.5 0.167 0.667 at 2; 0.5 0.25 0.333 at 1; others at 8
its highest m there: 0.295, too low to establish an order with one wavevector

The lowest order after its own relaxation in r²SCAN+U+D4, polymorph F3. A supercell has its own k-mesh, so this energy doesn't compare with the primitive cell's
state         atoms  volume (Å³ an atom)  space group  E (eV)        gap (eV)  moments (μB)
lowest order  40     12.76                Cm           -171999.1101  0.538     O |m| 0.00 to 0.21 Ir +0.73,-0.36,-0.00,-0.73,+0.36,+0.00


Our DFT code, the lowest of the runs with spin–orbit coupling, polymorph F3. Fully relativistic potentials give this energy a zero of its own.
  R²SCAN+U gives a shell that isn't half full too little orbital moment, in an f shell by several times, so its orbital and total
  moments here are unreliable
Magnetization: |M| = 0.0000 μB,  M = (+0.0000, -0.0000, +0.0000) μB
E sigma→0 (E₀):  -171633.897052 eV
--- Hubbard shell moments (per corrected site; Tr N in electrons; μ in μ_B) ---
  shell 0 (Ir): Tr N=6.7951  μ_S=(-0.0000, +0.8777, +0.0031)  μ_L=(+0.0058, +0.2592, +0.0013)  μ=(+0.0057, +1.1369, +0.0044)
  shell 1 (Ir): Tr N=7.0253  μ_S=(-0.0011, -0.4516, +0.0011)  μ_L=(+0.0048, -0.2398, +0.0064)  μ=(+0.0037, -0.6914, +0.0075)
  shell 2 (Ir): Tr N=7.2362  μ_S=(-0.0101, +0.0004, +0.0019)  μ_L=(-0.0062, +0.0001, +0.0108)  μ=(-0.0163, +0.0005, +0.0127)
  shell 3 (Ir): Tr N=6.7951  μ_S=(+0.0000, -0.8777, -0.0031)  μ_L=(-0.0058, -0.2592, -0.0013)  μ=(-0.0057, -1.1369, -0.0044)
  shell 4 (Ir): Tr N=7.0253  μ_S=(+0.0011, +0.4516, -0.0011)  μ_L=(-0.0048, +0.2398, -0.0064)  μ=(-0.0037, +0.6914, -0.0075)
  (the other shells' lines are left out)



Our DFT code, high-frequency dielectric tensor by linear response in HSE06, polymorph F3, and the hybrid's share of exact exchange
  7.061    0.239   -0.871
  0.239   11.972    0.102
 -0.871    0.102    9.071
3 / trace = 3 / 28.104 = 0.107
Our DFT code warned that the k-mesh looks too coarse for this response.


The lowest order's own cell after that relaxation, and its moments over 0.3 μB, polymorph F3
a =   0.0022  -6.3276  -0.0001  (Å; length 6.328)
b =   6.1622  -1.5840  -0.0119  (Å; length 6.363)
c =   3.1581   1.5811  12.9154  (Å; length 13.390)
element  fractional position   moment (μB)
Ir       0.8459 0.9358 0.3183  +0.71
Ir       0.3459 0.9358 0.3183  -0.71

Starting structure, polymorph S10, as r²SCAN+rVV10 relaxed it
atoms  volume (Å³ an atom)
20     12.724

Our DFT code, linear response in r²SCAN+U, polymorph S10, in a first state, with U in = Ir 4.0 eV, cell repeated 3×1×1
Crystal: 60 atoms, lattice volume = 763.427 Å³
Ir (atom 14 and its equivalents): n₀ = 6.8933, χ₀ = -0.4775 eV⁻¹, χ = -0.1664 eV⁻¹, U = 3.900 eV
Ir (atom 15 and its equivalents): n₀ = 7.0671, χ₀ = -0.5097 eV⁻¹, χ = -0.1645 eV⁻¹, U = 4.090 eV
Ir (atom 16 and its equivalents): n₀ = 7.2185, χ₀ = -0.3104 eV⁻¹, χ = -0.1349 eV⁻¹, U = 4.139 eV

Our DFT code, linear response in r²SCAN+U, polymorph S10, in the lowest state of the search below, with U in = Ir 4.04 eV, cell repeated 3×1×1
Crystal: 60 atoms, lattice volume = 763.427 Å³
Ir (atom 14 and its equivalents): n₀ = 6.8931, χ₀ = -0.4756 eV⁻¹, χ = -0.1662 eV⁻¹, U = 3.899 eV
Ir (atom 15 and its equivalents): n₀ = 7.0668, χ₀ = -0.5070 eV⁻¹, χ = -0.1643 eV⁻¹, U = 4.088 eV
Ir (atom 16 and its equivalents): n₀ = 7.2187, χ₀ = -0.3087 eV⁻¹, χ = -0.1346 eV⁻¹, U = 4.138 eV

U by element, polymorph S10. The U used comes from the state before the last search, as the mean over that element's sites, and the last column is how far it moves when recalculated in that search's lowest state
element  U used (eV)  from             change (eV)
Ir       4.04         linear response  0.0

Occupation-matrix control in r²SCAN+U, polymorph S10, Ir with 4 electrons on one of the cell's three Ir ions, over which the whole cell's energy is shared, while the others start as they last ended: 9 of 9 starts converged (the shell has 5 high-spin fillings), and the lowest 9 are listed
start                     above lowest (eV an ion)  gap (eV)  moments (μB)
↑ z2 yz x2-y2 xy, ↓ none  0.0000                    0.26      O |m| 0.00 to 0.28 Ir |m| 0.12 to 0.68
↑ z2 xz yz xy, ↓ none     0.0284                    0.00      O |m| 0.00 to 0.28 Ir |m| 0.13 to 0.56
↑ xz yz x2-y2 xy, ↓ none  0.0284                    0.00      O |m| 0.00 to 0.28 Ir |m| 0.13 to 0.56
↑ xz yz xy, ↓ xy          0.0284                    0.00      O |m| 0.00 to 0.28 Ir |m| 0.13 to 0.56
↑ xz yz xy, ↓ xz          0.0289                    0.00      O |m| 0.00 to 0.28 Ir |m| 0.13 to 0.58
↑ z2 xz x2-y2 xy, ↓ none  0.0496                    0.00      O |m| 0.00 to 0.25 Ir |m| 0.11 to 0.32
↑ z2 xz yz x2-y2, ↓ none  0.0496                    0.00      O |m| 0.00 to 0.25 Ir |m| 0.11 to 0.32
↑ yz xy, ↓ yz xy          0.0496                    0.00      O |m| 0.00 to 0.25 Ir |m| 0.11 to 0.32
↑ xz xy, ↓ xz xy          0.0837                    0.00      O |m| 0.00 to 0.26 Ir |m| 0.12 to 0.40

Occupation-matrix control in r²SCAN+U, polymorph S10, Ir with 5 electrons on one of the cell's three Ir ions, over which the whole cell's energy is shared, while the others start as they last ended: 5 of 5 starts converged, and the lowest 5 end within 1 meV an ion of each other
above lowest (eV an ion)  gap (eV)  moments (μB)
0.0000                    0.27      O |m| 0.00 to 0.28 Ir |m| 0.12 to 0.68

Occupation-matrix control in r²SCAN+U, polymorph S10, Ir with 6 electrons on one of the cell's three Ir ions, over which the whole cell's energy is shared, while the others start as they last ended: 9 of 9 starts converged, and the lowest 9 end within 1 meV an ion of each other
above lowest (eV an ion)  gap (eV)  moments (μB)
0.0000                    0.26      O |m| 0.00 to 0.28 Ir |m| 0.12 to 0.68

Our DFT code, U-ramping in r²SCAN+U, polymorph S10 (some columns)
ramp step   1: up U = 0.0000 eV  F+E_penalty+E_count = -86005.32601329 eV  (n_scf = 24, accepted)
ramp step   2: up U = 0.2500 eV  F+E_penalty+E_count = -86004.77586531 eV  (n_scf = 17, accepted)
ramp step   3: up U = 0.5000 eV  F+E_penalty+E_count = -86004.22870194 eV  (n_scf = 16, accepted)
ramp step   4: up U = 1.0000 eV  F+E_penalty+E_count = -86003.14310322 eV  (n_scf = 17, accepted)
ramp step   5: up U = 1.5000 eV  F+E_penalty+E_count = -86002.06891357 eV  (n_scf = 15, accepted)
ramp step   6: up U = 2.2500 eV  F+E_penalty+E_count = -86000.47862117 eV  (n_scf = 15, accepted)
ramp step   7: up U = 3.0000 eV  F+E_penalty+E_count = -85998.91323988 eV  (n_scf = 16, accepted)
ramp step   8: up U = 3.7500 eV  F+E_penalty+E_count = -85997.37338688 eV  (n_scf = 21, accepted)
ramp step   9: up U = 4.0400 eV  F+E_penalty+E_count = -85996.78567254 eV  (n_scf = 28, accepted)

The routes to the ground state at that U, polymorph S10. Each is named for its start, which the run is free to leave. The fillings tried have the nominal charge's count of electrons, or one within an electron of it. Where none of them beat the state that the search began with, an element's lowest filling is that state's
route                          E (eV)        gap (eV)  moments (μB)
lowest of all                  -85996.81301  0.264     O |m| 0.00 to 0.28 Ir +0.68,+0.37,+0.12
each element's lowest filling  -85996.813    0.264     O |m| 0.00 to 0.28 Ir +0.68,+0.37,+0.12
Our code's search              -85996.81301  0.264     O |m| 0.00 to 0.28 Ir +0.68,+0.37,+0.12
U-ramping                      -85996.78425  0.0       O |m| 0.00 to 0.27 Ir +0.58,+0.28,+0.13

Unlike fillings after relaxation of the cell and atoms in r²SCAN+U+D4, polymorph S10. The spin orders are calculated on filling 1
state      atoms  volume (Å³ an atom)  space group  E (eV)        gap (eV)  moments (μB)
filling 1  20     12.804               P1           -85999.3045   0.469     O |m| 0.00 to 0.23 Ir +0.80,+0.37,+0.06
filling 2  20     12.726               P1           -85999.23946  0.0       O |m| 0.00 to 0.24 Ir +0.33,+0.36,+0.07

The same in HSE06+D4, polymorph S10
state      E (eV)        gap (eV)  moments (μB)
filling 1  -85910.7527   0.251     O |m| 0.00 to 0.24 Ir +0.80,+0.37,+0.14
filling 2  -85910.60143  0.0       O |m| 0.00 to 0.24 Ir +0.22,+0.26,+0.15

The primitive cell to which the supercells and wavevectors below refer, and its spins, polymorph S10
a =   3.1651  -0.0021  -0.0130  (Å; length 3.165)
b =  -1.4931   6.3185  -0.0079  (Å; length 6.493)
c =  -1.0105  -2.7105  12.8164  (Å; length 13.139)
element  fractional position   moment (μB)
Ir       0.4605 0.9649 0.3160  +0.80
Ir       0.5871 0.6243 0.6887  +0.37

Collinear spin orders in r²SCAN+U, polymorph S10: the lowest 14 of 32, each against parallel spins in its own supercell (rows of the matrix on the primitive cell)
supercell    spins     above parallel (meV a primitive cell)  gap (eV)
101/010/002  uddu      -51.105                                0.54
101/011/002  uudd      -50.766                                0.56
101/010/002  uudd      -46.809                                0.54
101/011/002  uddu      -46.173                                0.54
102/011/003  uududd    -35.319                                0.50
101/011/003  uuuddd    -34.265                                0.47
101/011/003  uuuudd    -33.772                                0.45
102/011/003  uuuudd    -33.544                                0.48
101/011/003  uududd    -32.593                                0.47
101/011/003  ududdu    -31.429                                0.46
102/011/003  uuuddu    -30.579                                0.47
101/011/003  uuduud    -30.419                                0.44
103/011/004  uududdud  -29.751                                0.49
101/010/004  ududdudu  -28.202                                0.48

The order that is called the lowest from here on, polymorph S10
uddu in 101/010/002

Heisenberg fit, E = −Σ J s·s′ over pairs of unit spins within 8.75 Å, polymorph S10: 32 orders, rms energy 29.338 meV, rms miss of an order that is left out 0.914 meV
pair   distance (Å)  pairs a cell  J (meV)         error (meV)
Ir–Ir  3.17–3.17     2             -11.693         0.102
Ir–Ir  5.75–5.75     1             0.313           0.154
Ir–Ir  5.80–5.80     1             -2.053          0.152
Ir–Ir  6.12–6.12     1             -0.321          0.153
Ir–Ir  6.31–6.33     3             -0.277          0.063
Ir–Ir  6.49–6.49     2             0.204           0.086
Ir–Ir  6.53–6.53     2             0.114           0.074
Ir–Ir  6.81–6.81     1             0.288           0.139
Ir–Ir  7.06–7.06     1             0.178           0.132
Ir–Ir  7.83–7.83     1             not determined
Ir–Ir  7.85–7.85     2             -0.155          0.061
Ir–Ir  7.95–7.95     2             -0.068          0.064
Ir–Ir  8.16–8.16     1             not determined
Ir–Ir  8.20–8.20     2             not determined

Our DFT code, HSE06, polymorph S10, the lowest order, run in supercell 101/010/002
Crystal: 40 atoms, lattice volume = 512.144 Å³
Magnetization: 0.0000 μB (191.0000 up, 191.0000 down)
Absolute magnetization: 5.3241 μB (∫|ρ↑−ρ↓|, with the PAW one-centre terms)
E sigma→0 (E₀):  -171810.089547 eV

Our DFT code, HSE06, polymorph S10, a rival (uudd in 101/010/002), run in supercell 101/010/002
Crystal: 40 atoms, lattice volume = 512.144 Å³
Magnetization: 0.0000 μB (191.0000 up, 191.0000 down)
Absolute magnetization: 5.3146 μB (∫|ρ↑−ρ↓|, with the PAW one-centre terms)
E sigma→0 (E₀):  -171810.080346 eV

That rival above the lowest order, polymorph S10. It is the closest among the orders that fit one supercell with the lowest, kept their moments before the hybrid and differ from it in the fitted pairs' alignments. The hybrid's difference is rounded to a hundredth of a meV
functional  meV a primitive cell
r²SCAN+U    4.296
HSE06       4.600
other orders that lie below that rival in r²SCAN+U and weren't run in HSE06: 1, the nearest within 0.339 meV of the lowest

Classical Monte Carlo on the fitted couplings, without anisotropy, polymorph S10. Those that aren't determined keep the damped fit's own values. The order parameter m is the root of the spins' share in their strongest wavevector, and the other columns are the largest cell's. χ is from the net moment's mean square with nothing subtracted, so in a cell with a net moment it grows with the cell
T (K)  m, 288 spins  m, 1152 spins  m, 3744 spins  C (k_B a spin)  χ (μB/T a spin)  net moment / saturation  wavevector
2.21   0.573         0.399          0.327          0.92            0.000306         0.001                    0.5 0.083 0.333
2.93   0.661         0.491          0.340          0.96            0.000309         0.002                    0.5 0.083 0.667
3.88   0.611         0.405          0.322          1.08            0.000283         0.002                    0.5 0.083 0.5
5      0.560         0.413          0.380          0.85            0.0003           0.002                    0.5 0.083 0.5
6.37   0.516         0.394          0.279          0.98            0.000322         0.002                    0.5 0.083 0.333
8.46   0.532         0.377          0.263          0.98            0.000344         0.003                    0.5 0.083 0.167
10.5   0.499         0.354          0.257          0.99            0.000305         0.003                    0.5 0.167 0.667
13.9   0.499         0.329          0.237          1.11            0.000333         0.004                    0.5 0 0.333

Peaks in that Monte Carlo, polymorph S10
spins  peak of m's variance (K)  maximum of smoothed C (K)  its height (k_B a spin)
288    3.07                      40.1                       1.20
1152   2.4                       26.2                       1.19
3744   6.89                      32.4                       1.24
peak of m's variance for 8 sets of couplings drawn from the fit's errors, each cooled through half as many temperatures, 288 spins (K): 3.36, 6.08, 3.43, 4.77, 3.33, 3.42, 10.53, 4.52
their standard deviation (K): 2.46
m at the lowest temperature (2 K), from the smallest cell to the largest: 0.532, 0.435, 0.448
the largest cell's strongest wavevector at the 19 temperatures below the peak: 0.5 0.083 0.5 at 5; 0.5 0.083 0 at 4; 0.5 0.083 0.333 at 3; 0.5 0.083 0.167 at 3; others at 4
its highest m there: 0.448, too low to establish an order with one wavevector

The lowest order after its own relaxation in r²SCAN+U+D4, polymorph S10. A supercell has its own k-mesh, so this energy doesn't compare with the primitive cell's
state         atoms  volume (Å³ an atom)  space group  E (eV)         gap (eV)  moments (μB)
lowest order  40     12.8                 P1           -171998.71118  0.59      O |m| 0.00 to 0.21 Ir +0.78,-0.37,-0.00,-0.78,+0.37,+0.00

